# Ordering by a cluster expansion and Monte Carlo: TaTi4NbVPS16Cl4

DFT here is VASP in r²SCAN+rVV10.

## The cells

The lattice of TaTi4NbVPS16Cl4 (F1), in its primitive cell (Å, degrees and fractional coordinates), with the shared sites' fillings P 0.125, Ti 0.5, V 0.125, Nb 0.125, Ta 0.125
Pm; a 8.735, b 6.838, c 10.050, α 90.0, β 114.2, γ 90.0
P/Ti/V/Nb/Ta 0.272 0.500 0.377
P/Ti/V/Nb/Ta 0.722 0.245 0.629
P/Ti/V/Nb/Ta 0.588 0.500 0.887
P/Ti/V/Nb/Ta 0.426 0.216 0.117
S 0.042 0.251 0.273
S 0.947 0.500 0.731
S 0.477 0.248 0.370
S 0.516 0.500 0.633
S 0.165 0.249 0.494
S 0.827 0.500 0.510
S 0.209 0.000 0.088
S 0.780 0.246 0.913
Cl 0.220 0.500 0.091
Cl 0.348 0.251 0.849
P/Ti/V/Nb/Ta 0.277 0.000 0.377
P/Ti/V/Nb/Ta 0.722 0.755 0.629
P/Ti/V/Nb/Ta 0.582 0.000 0.897
P/Ti/V/Nb/Ta 0.426 0.784 0.117
S 0.042 0.749 0.273
S 0.949 0.000 0.731
S 0.477 0.752 0.370
S 0.517 0.000 0.636
S 0.165 0.751 0.494
S 0.829 0.000 0.510
S 0.648 0.000 0.160
S 0.780 0.754 0.913
Cl 0.636 0.500 0.151
Cl 0.348 0.749 0.849

The last line of VASP's OSZICAR on the fine mesh, in eV for the primitive cell
F1-1, 56 atoms: 1 F= -.68536655E+03 E0= -.68536156E+03  d E =-.997161E-02  mag=     8.0185
O2, 28 atoms: 1 F= -.34238338E+03 E0= -.34237949E+03  d E =-.778027E-02  mag=     3.9973
O3, 28 atoms: 1 F= -.34237336E+03 E0= -.34236390E+03  d E =-.189319E-01  mag=     5.5464
O4, 28 atoms: 1 F= -.34221740E+03 E0= -.34220749E+03  d E =-.198326E-01  mag=     4.1154
O5, 28 atoms: 1 F= -.34202355E+03 E0= -.34201817E+03  d E =-.107696E-01  mag=     4.0068
O6, 28 atoms: 1 F= -.34199721E+03 E0= -.34199720E+03  d E =-.865927E-06  mag=     3.9997
O7, 28 atoms: 1 F= -.34196837E+03 E0= -.34195508E+03  d E =-.265876E-01  mag=     5.6416
O8, 28 atoms: 1 F= -.34184055E+03 E0= -.34183175E+03  d E =-.176050E-01  mag=     4.0859
O9, 28 atoms: 1 F= -.34178110E+03 E0= -.34177390E+03  d E =-.143864E-01  mag=     1.4779
O10, 28 atoms: 1 F= -.34157425E+03 E0= -.34157425E+03  d E =-.214158E-15  mag=     4.0001
O11, 28 atoms: 1 F= -.34146707E+03 E0= -.34146707E+03  d E =-.500565E-21  mag=     4.0003
O12, 28 atoms: 1 F= -.34130695E+03 E0= -.34130695E+03  d E =-.245798E-05  mag=     3.9995
O13, 28 atoms: 1 F= -.34128386E+03 E0= -.34128386E+03  d E =-.153400E-11
O14, 28 atoms: 1 F= -.34119329E+03 E0= -.34119329E+03  d E =-.191846E-08  mag=     4.0012
F1-SQS, 56 atoms: 1 F= -.68171276E+03 E0= -.68170495E+03  d E =-.156373E-01  mag=     7.8812
O16, 28 atoms: 1 F= -.34043425E+03 E0= -.34042637E+03  d E =-.157748E-01  mag=     3.2207

Orderings in DFT, in meV per atom from the lowest. Those without an earlier name are named O with their rank
| Ordering | Atoms | Space group | Volume (Å³/atom) | Gap in r²SCAN+rVV10 (eV) | DFT | Predicted with it left out |
| --- | --- | --- | --- | --- | --- | --- |
| F1-1 | 56 | Cm | 19.94 | 0.239 | 0.00 | 15.83 |
| O2 | 28 | P1 | 19.88 | 0.103 | 10.76 | 11.28 |
| O3 | 28 | P1 | 19.95 | 0.000 | 11.32 | 11.28 |
| O4 | 28 | P1 | 19.96 | 0.000 | 16.90 | 24.72 |
| O5 | 28 | P1 | 19.91 | 0.102 | 23.66 | 26.29 |
| O6 | 28 | P1 | 19.97 | 0.145 | 24.41 | 41.58 |
| O7 | 28 | P1 | 19.94 | 0.000 | 25.92 | 29.57 |
| O8 | 28 | P1 | 19.92 | 0.000 | 30.32 | 34.19 |
| O9 | 28 | P1 | 19.81 | 0.000 | 32.39 | 17.84 |
| O10 | 28 | P1 | 19.89 | 0.355 | 39.52 | 35.92 |
| O11 | 28 | P1 | 20.11 | 0.397 | 43.35 | 54.27 |
| O12 | 28 | Pm | 19.85 | 0.118 | 49.07 | 41.30 |
| O13 | 28 | P1 | 19.56 | 0.278 | 49.89 | 26.36 |
| O14 | 28 | P1 | 19.96 | 0.207 | 53.12 | 42.86 |
| F1-SQS | 56 | P1 | 19.92 | 0.127 | 65.30 | 74.75 |
| O16 | 28 | P1 | 19.65 | 0.000 | 80.51 | 69.06 |

## The lowest new orderings as DFT relaxed them

O2: a 6.825, b 8.886, c 10.136, α 115.1, β 90.0, γ 89.8
Ti 0.501 0.728 0.627
Ta 0.778 0.279 0.371
P 0.502 0.382 0.128
V 0.766 0.574 0.884
S 0.747 0.952 0.730
S 0.504 0.060 0.270
S 0.755 0.527 0.628
S 0.502 0.467 0.365
S 0.746 0.831 0.508
S 0.503 0.179 0.490
S 0.997 0.787 0.909
S 0.757 0.227 0.096
Cl 0.498 0.775 0.905
Cl 0.762 0.658 0.148
Ti 1.000 0.733 0.629
Nb 0.225 0.278 0.370
Ti 0.001 0.446 0.099
Ti 0.211 0.577 0.885
S 0.252 0.953 0.730
S 0.000 0.033 0.272
S 0.246 0.527 0.628
S 0.999 0.495 0.363
S 0.253 0.829 0.508
S 0.000 0.158 0.494
S 0.998 0.355 0.841
S 0.247 0.227 0.093
Cl 0.492 0.378 0.834
Cl 0.248 0.657 0.142
Energy 10.76 meV per atom.

O3: a 6.842, b 8.887, c 10.145, α 115.1, β 90.1, γ 90.1
Ti 0.499 0.273 0.372
Nb 0.764 0.723 0.630
P 0.500 0.615 0.871
V 0.766 0.426 0.114
S 0.747 0.046 0.271
S 0.500 0.944 0.731
S 0.751 0.476 0.370
S 0.496 0.530 0.634
S 0.748 0.168 0.493
S 0.499 0.826 0.510
S 0.997 0.215 0.096
S 0.754 0.771 0.904
Cl 0.498 0.225 0.094
Cl 0.766 0.339 0.851
Ta 0.001 0.274 0.371
Ti 0.236 0.725 0.631
Ti 0.003 0.556 0.902
Ti 0.214 0.426 0.114
S 0.251 0.044 0.271
S 0.005 0.958 0.731
S 0.250 0.477 0.371
S 0.003 0.511 0.635
S 0.252 0.168 0.493
S 0.004 0.836 0.509
S 0.997 0.646 0.158
S 0.250 0.771 0.907
Cl 0.493 0.623 0.164
Cl 0.244 0.339 0.857
Energy 11.32 meV per atom.

O4: a 6.823, b 8.911, c 10.158, α 115.2, β 90.1, γ 90.0
Ta 0.502 0.723 0.622
Ti 0.748 0.274 0.369
V 0.500 0.435 0.111
Ti 0.785 0.582 0.886
S 0.749 0.956 0.724
S 0.502 0.047 0.270
S 0.750 0.524 0.630
S 0.503 0.483 0.366
S 0.752 0.830 0.503
S 0.502 0.169 0.491
S 0.001 0.795 0.912
S 0.750 0.222 0.093
Cl 0.500 0.782 0.901
Cl 0.739 0.659 0.138
Ti 0.999 0.729 0.631
Nb 0.251 0.277 0.370
P 0.996 0.376 0.120
Ti 0.216 0.581 0.887
S 0.251 0.954 0.724
S 0.997 0.048 0.273
S 0.250 0.524 0.630
S 0.994 0.473 0.364
S 0.248 0.827 0.502
S 0.998 0.172 0.494
S 1.000 0.370 0.852
S 0.248 0.223 0.095
Cl 0.500 0.378 0.847
Cl 0.260 0.658 0.139
Energy 16.90 meV per atom.

O5: a 6.838, b 8.819, c 10.129, α 114.1, β 90.1, γ 90.2
Nb 0.480 0.722 0.626
Ti 0.755 0.285 0.374
Ti 0.503 0.434 0.116
V 0.765 0.578 0.888
S 0.755 0.943 0.724
S 0.503 0.058 0.266
S 0.752 0.527 0.633
S 0.496 0.484 0.369
S 0.754 0.823 0.506
S 0.504 0.173 0.487
S 0.001 0.792 0.909
S 0.755 0.226 0.089
Cl 0.492 0.778 0.904
Cl 0.734 0.660 0.151
Ta 0.025 0.720 0.630
Ti 0.248 0.274 0.369
P 0.002 0.375 0.092
Ti 0.207 0.581 0.883
S 0.253 0.968 0.718
S 0.998 0.056 0.272
S 0.255 0.506 0.633
S 0.008 0.480 0.374
S 0.247 0.840 0.501
S 0.999 0.175 0.493
S 0.997 0.363 0.863
S 0.247 0.222 0.083
Cl 0.498 0.373 0.855
Cl 0.257 0.654 0.136
Energy 23.66 meV per atom.

O6: a 6.881, b 8.827, c 10.131, α 114.7, β 88.8, γ 90.5
Nb 0.528 0.729 0.629
Ti 0.749 0.273 0.366
V 0.498 0.430 0.116
Ti 0.742 0.571 0.887
S 0.755 0.975 0.717
S 0.497 0.055 0.264
S 0.745 0.509 0.630
S 0.502 0.479 0.371
S 0.758 0.842 0.498
S 0.494 0.172 0.486
S 0.989 0.776 0.903
S 0.758 0.231 0.087
Cl 0.529 0.805 0.907
Cl 0.746 0.648 0.152
Ta 0.973 0.725 0.627
Ti 0.248 0.274 0.366
Ti 0.023 0.401 0.112
P 0.196 0.580 0.863
S 0.246 0.945 0.730
S 0.998 0.052 0.267
S 0.243 0.533 0.635
S 0.996 0.481 0.370
S 0.253 0.828 0.510
S 0.998 0.175 0.488
S 0.013 0.378 0.855
S 0.259 0.216 0.089
Cl 0.515 0.350 0.851
Cl 0.240 0.640 0.169
Energy 24.41 meV per atom.

O7: a 6.882, b 8.838, c 10.135, α 115.1, β 90.5, γ 89.9
Ti 0.482 0.737 0.634
Ti 0.751 0.277 0.364
Ti 0.504 0.407 0.111
P 0.800 0.576 0.859
S 0.747 0.953 0.732
S 0.502 0.049 0.267
S 0.747 0.530 0.632
S 0.500 0.484 0.371
S 0.742 0.833 0.511
S 0.505 0.173 0.489
S 0.002 0.774 0.901
S 0.753 0.220 0.086
Cl 0.473 0.801 0.907
Cl 0.744 0.635 0.164
Nb 0.010 0.728 0.627
Ta 0.251 0.278 0.368
Ti 1.000 0.421 0.101
V 0.254 0.573 0.887
S 0.247 0.969 0.725
S 0.999 0.050 0.266
S 0.255 0.520 0.631
S 0.001 0.483 0.367
S 0.247 0.840 0.504
S 0.000 0.173 0.489
S 0.988 0.373 0.843
S 0.249 0.223 0.095
Cl 0.483 0.347 0.859
Cl 0.254 0.644 0.153
Energy 25.92 meV per atom.

O8: a 6.836, b 8.862, c 10.168, α 115.1, β 90.2, γ 90.1
Ta 0.494 0.732 0.630
Ti 0.753 0.275 0.365
Ti 0.519 0.400 0.115
P 0.804 0.577 0.860
S 0.751 0.957 0.731
S 0.500 0.049 0.270
S 0.754 0.528 0.632
S 0.505 0.487 0.373
S 0.746 0.838 0.510
S 0.503 0.173 0.489
S 0.999 0.778 0.904
S 0.755 0.214 0.086
Cl 0.475 0.798 0.904
Cl 0.736 0.639 0.166
Ti 0.002 0.729 0.625
Nb 0.248 0.281 0.367
V 0.992 0.430 0.111
Ti 0.243 0.570 0.887
S 0.248 0.962 0.722
S 0.996 0.049 0.265
S 0.249 0.524 0.630
S 0.996 0.483 0.366
S 0.246 0.832 0.502
S 1.000 0.167 0.486
S 0.989 0.373 0.842
S 0.250 0.230 0.093
Cl 0.484 0.351 0.863
Cl 0.252 0.645 0.151
Energy 30.32 meV per atom.

O9: a 6.820, b 8.849, c 10.102, α 114.5, β 90.3, γ 90.1
Ti 0.499 0.725 0.627
Ti 0.750 0.274 0.369
P 0.496 0.390 0.130
Nb 0.794 0.571 0.891
S 0.749 0.951 0.727
S 0.495 0.055 0.269
S 0.749 0.520 0.629
S 0.498 0.472 0.367
S 0.748 0.831 0.506
S 0.497 0.171 0.490
S 0.007 0.789 0.905
S 0.744 0.232 0.094
Cl 0.502 0.774 0.907
Cl 0.756 0.674 0.153
Ta 0.001 0.722 0.626
Ti 0.243 0.277 0.370
Ti 0.994 0.447 0.095
V 0.228 0.572 0.887
S 0.254 0.952 0.726
S 0.996 0.054 0.266
S 0.250 0.522 0.631
S 0.997 0.483 0.364
S 0.251 0.830 0.504
S 0.998 0.170 0.489
S 0.010 0.342 0.838
S 0.246 0.233 0.094
Cl 0.505 0.373 0.839
Cl 0.233 0.665 0.151
Energy 32.39 meV per atom.

O10: a 6.845, b 8.879, c 10.116, α 115.1, β 90.0, γ 90.1
Nb 0.475 0.723 0.627
V 0.756 0.281 0.372
P 0.496 0.390 0.133
Ti 0.781 0.571 0.884
S 0.751 0.941 0.727
S 0.506 0.059 0.268
S 0.752 0.526 0.627
S 0.498 0.467 0.370
S 0.751 0.823 0.507
S 0.507 0.174 0.488
S 0.006 0.784 0.905
S 0.747 0.237 0.104
Cl 0.494 0.776 0.904
Cl 0.759 0.665 0.146
Ta 0.025 0.721 0.627
Ti 0.242 0.270 0.369
Ti 0.998 0.448 0.101
Ti 0.219 0.569 0.889
S 0.249 0.969 0.724
S 0.992 0.053 0.266
S 0.248 0.507 0.629
S 0.009 0.480 0.365
S 0.250 0.845 0.503
S 0.992 0.170 0.487
S 0.997 0.349 0.841
S 0.250 0.230 0.093
Cl 0.502 0.376 0.840
Cl 0.239 0.666 0.150
Energy 39.52 meV per atom.

O11: a 6.836, b 8.869, c 10.160, α 113.9, β 90.0, γ 90.0
V 0.500 0.757 0.652
Ta 0.724 0.279 0.368
Ti 0.499 0.416 0.110
Ti 0.783 0.580 0.875
S 0.755 0.966 0.730
S 0.502 0.034 0.281
S 0.741 0.534 0.626
S 0.502 0.491 0.355
S 0.749 0.832 0.513
S 0.501 0.162 0.497
S 0.999 0.795 0.911
S 0.747 0.206 0.090
Cl 0.500 0.782 0.910
Cl 0.740 0.641 0.127
Ti 1.000 0.740 0.638
Nb 0.275 0.278 0.368
P 0.999 0.362 0.115
Ti 0.215 0.580 0.875
S 0.244 0.967 0.730
S 0.998 0.059 0.283
S 0.258 0.535 0.626
S 0.999 0.463 0.352
S 0.251 0.832 0.513
S 0.998 0.191 0.499
S 0.999 0.370 0.838
S 0.251 0.206 0.087
Cl 0.499 0.373 0.846
Cl 0.258 0.641 0.128
Energy 43.35 meV per atom.

O12: a 6.848, b 8.786, c 10.078, α 113.6, β 90.0, γ 90.0
V 0.500 0.253 0.346
Ti 0.752 0.723 0.632
P 0.500 0.622 0.877
Ti 0.783 0.434 0.108
S 0.754 0.041 0.270
S 0.500 0.944 0.730
S 0.746 0.475 0.370
S 0.500 0.532 0.646
S 0.742 0.170 0.489
S 0.500 0.825 0.510
S 0.000 0.221 0.099
S 0.753 0.775 0.910
Cl 0.500 0.228 0.088
Cl 0.754 0.331 0.850
Ta 0.000 0.277 0.372
Ti 0.248 0.723 0.632
Nb 0.000 0.552 0.912
Ti 0.217 0.434 0.108
S 0.246 0.041 0.270
S 0.000 0.943 0.730
S 0.254 0.475 0.370
S 0.000 0.515 0.638
S 0.258 0.170 0.489
S 0.000 0.825 0.509
S 0.000 0.665 0.173
S 0.247 0.775 0.910
Cl 0.500 0.630 0.168
Cl 0.246 0.331 0.850
Energy 49.07 meV per atom.

O13: a 6.862, b 8.730, c 9.956, α 113.3, β 89.9, γ 90.0
Ti 0.500 0.723 0.626
Ti 0.756 0.278 0.368
P 0.500 0.395 0.131
Nb 0.794 0.568 0.899
S 0.748 0.944 0.726
S 0.501 0.059 0.266
S 0.750 0.519 0.630
S 0.500 0.474 0.369
S 0.748 0.828 0.504
S 0.500 0.170 0.489
S 0.001 0.795 0.914
S 0.751 0.242 0.092
Cl 0.497 0.769 0.908
Cl 0.764 0.671 0.161
Ti 0.999 0.721 0.623
Ti 0.244 0.277 0.368
V 0.999 0.460 0.086
Ta 0.203 0.568 0.896
S 0.250 0.945 0.725
S 0.001 0.054 0.263
S 0.248 0.519 0.630
S 0.000 0.483 0.358
S 0.251 0.826 0.502
S 1.000 0.169 0.488
S 0.000 0.330 0.835
S 0.250 0.242 0.092
Cl 0.495 0.368 0.841
Cl 0.239 0.670 0.156
Energy 49.89 meV per atom.

O14: a 6.882, b 8.823, c 10.151, α 114.9, β 90.4, γ 90.0
Ti 0.489 0.731 0.630
Ta 0.774 0.278 0.363
Ti 0.504 0.414 0.118
P 0.805 0.573 0.856
S 0.752 0.950 0.733
S 0.499 0.061 0.267
S 0.760 0.531 0.630
S 0.502 0.481 0.373
S 0.743 0.834 0.514
S 0.502 0.180 0.487
S 0.000 0.775 0.899
S 0.759 0.223 0.095
Cl 0.473 0.792 0.907
Cl 0.749 0.640 0.162
V 0.003 0.735 0.627
Nb 0.225 0.280 0.365
Ti 0.003 0.427 0.115
Ti 0.243 0.570 0.882
S 0.247 0.959 0.726
S 0.998 0.033 0.267
S 0.245 0.526 0.628
S 0.997 0.499 0.372
S 0.245 0.833 0.507
S 0.999 0.156 0.487
S 0.989 0.369 0.842
S 0.241 0.224 0.087
Cl 0.482 0.348 0.856
Cl 0.261 0.648 0.150
Energy 53.12 meV per atom.

O16: a 6.830, b 8.784, c 10.032, α 113.9, β 89.9, γ 90.4
Ta 0.512 0.726 0.630
V 0.748 0.283 0.371
Ti 0.518 0.428 0.107
Ti 0.763 0.552 0.901
S 0.758 0.958 0.728
S 0.500 0.062 0.267
S 0.751 0.516 0.633
S 0.501 0.486 0.372
S 0.756 0.836 0.507
S 0.498 0.175 0.486
S 0.001 0.764 0.906
S 0.744 0.218 0.089
Cl 0.530 0.782 0.904
Cl 0.736 0.675 0.164
Ti 0.996 0.725 0.627
Ti 0.244 0.278 0.360
Nb 0.967 0.431 0.103
P 0.203 0.568 0.858
S 0.254 0.950 0.734
S 0.990 0.059 0.265
S 0.247 0.523 0.630
S 0.996 0.485 0.369
S 0.256 0.836 0.511
S 0.994 0.173 0.485
S 0.019 0.357 0.837
S 0.245 0.240 0.093
Cl 0.517 0.339 0.844
Cl 0.248 0.647 0.164
Energy 80.51 meV per atom.

## Every temperature

Canonical Monte Carlo (mchammer), cooling 16 boxes of 6×6×6 cells with 1728 shared sites, for about 90 kept sweeps at each temperature. Energies are from the lowest ordering in DFT, and ± is the standard error over the boxes. Vibrations are left out. The random limit, as the mean of 60 random fillings of one box, has 80.71 meV per atom (its height over that ordering's fitted energy varies by ± 8.23 over refits), and an entropy of 0.3961 k per atom, from which the rest is integrated. Its error grows on cooling, and can take it below zero
| T (K) | Energy (meV/atom) | Heat capacity (k per shared site) | Entropy (k/atom) | Free energy (meV/atom) |
| --- | --- | --- | --- | --- |
| 40000 | 74.93 ± 0.09 | 0.006 ± 0.000 | 0.3952 | −1287.46 |
| 16000 | 66.26 ± 0.09 | 0.036 ± 0.002 | 0.3908 | −472.62 |
| 9000 | 56.23 ± 0.06 | 0.088 ± 0.003 | 0.3807 | −239.06 |
| 6000 | 47.04 ± 0.05 | 0.142 ± 0.007 | 0.3659 | −142.16 |
| 4000 | 37.53 ± 0.05 | 0.257 ± 0.013 | 0.3429 | −80.68 |
| 3000 | 31.37 ± 0.05 | 0.267 ± 0.014 | 0.3221 | −51.90 |
| 2400 | 26.67 ± 0.07 | 0.295 ± 0.013 | 0.3016 | −35.71 |
| 2000 | 23.10 ± 0.03 | 0.376 ± 0.017 | 0.2826 | −25.61 |
| 1913 | 22.21 ± 0.04 | 0.388 ± 0.014 | 0.2774 | −23.51 |
| 1839 | 21.58 ± 0.03 | 0.396 ± 0.017 | 0.2734 | −21.76 |
| 1766 | 20.83 ± 0.03 | 0.405 ± 0.019 | 0.2686 | −20.05 |
| 1700 | 20.13 ± 0.03 | 0.398 ± 0.011 | 0.2639 | −18.54 |
| 1619 | 19.39 ± 0.04 | 0.411 ± 0.019 | 0.2587 | −16.71 |
| 1545 | 18.50 ± 0.03 | 0.406 ± 0.014 | 0.2523 | −15.08 |
| 1450 | 17.56 ± 0.04 | 0.404 ± 0.015 | 0.2450 | −13.05 |
| 1398 | 16.95 ± 0.03 | 0.393 ± 0.010 | 0.2400 | −11.96 |
| 1324 | 16.11 ± 0.04 | 0.415 ± 0.018 | 0.2328 | −10.45 |
| 1251 | 15.39 ± 0.03 | 0.405 ± 0.016 | 0.2263 | −9.01 |
| 1200 | 14.91 ± 0.04 | 0.380 ± 0.020 | 0.2218 | −8.02 |
| 1050 | 13.38 ± 0.05 | 0.314 ± 0.018 | 0.2059 | −5.25 |
| 900 | 12.12 ± 0.04 | 0.262 ± 0.016 | 0.1909 | −2.68 |
| 780 | 11.16 ± 0.03 | 0.242 ± 0.017 | 0.1775 | −0.77 |
| 680 | 10.43 ± 0.03 | 0.234 ± 0.028 | 0.1658 | 0.71 |
| 600 | 9.91 ± 0.02 | 0.205 ± 0.012 | 0.1563 | 1.83 |
| 520 | 9.43 ± 0.01 | 0.200 ± 0.024 | 0.1463 | 2.87 |
| 450 | 8.98 ± 0.02 | 0.161 ± 0.012 | 0.1355 | 3.72 |
| 390 | 8.67 ± 0.02 | 0.164 ± 0.020 | 0.1269 | 4.40 |
| 340 | 8.42 ± 0.02 | 0.160 ± 0.013 | 0.1189 | 4.93 |
| 300 | 8.21 ± 0.02 | 0.156 ± 0.013 | 0.1113 | 5.33 |
| 260 | 8.01 ± 0.02 | 0.133 ± 0.013 | 0.1031 | 5.70 |
| 225 | 7.81 ± 0.02 | 0.133 ± 0.020 | 0.0936 | 6.00 |
| 195 | 7.65 ± 0.02 | 0.099 ± 0.014 | 0.0848 | 6.23 |
| 170 | 7.53 ± 0.02 | 0.104 ± 0.022 | 0.0770 | 6.41 |
| 145 | 7.44 ± 0.02 | 0.087 ± 0.019 | 0.0699 | 6.56 |
| 125 | 7.36 ± 0.02 | 0.049 ± 0.008 | 0.0634 | 6.68 |
| 105 | 7.31 ± 0.02 | 0.026 ± 0.005 | 0.0578 | 6.78 |
| 90 | 7.27 ± 0.02 | 0.019 ± 0.004 | 0.0529 | 6.86 |
| 75 | 7.24 ± 0.02 | 0.016 ± 0.003 | 0.0498 | 6.92 |
| 62 | 7.22 ± 0.02 | 0.016 ± 0.005 | 0.0457 | 6.98 |
| 50 | 7.20 ± 0.02 | 0.015 ± 0.005 | 0.0423 | 7.02 |
| 40 | 7.19 ± 0.02 | 0.030 ± 0.007 | 0.0392 | 7.06 |

Order of P/Ti/V/Nb/Ta in those boxes. α is the Warren–Cowley parameter of a shell, with its number of neighbours: negative where unlike neighbours are commoner than by chance. The strongest wave's share of the occupations' variance, and the correlation beyond a quarter of the box along each axis (a root mean square), are near 0 without long-range order. Both leave out the order that comes from each element's preference for kinds of site, which the next table has, so they are also 0 in a crystal that is fully ordered in that way
| T (K) | α at 2.95 Å (0.25) | α at 3.41 Å (2) | α at 3.71 Å (2) | α at 3.90 Å (0.75) | α at 4.06 Å (1) | Strongest wave | Far along a | Far along b | Far along c |
| --- | --- | --- | --- | --- | --- | --- | --- | --- | --- |
| 40000 | −0.016 | 0.002 | −0.004 | −0.001 | 0.015 | 0.015 | 0.01 | 0.02 | 0.01 |
| 16000 | −0.029 | 0.004 | −0.012 | 0.002 | 0.030 | 0.015 | 0.02 | 0.01 | 0.01 |
| 9000 | −0.045 | 0.007 | −0.031 | 0.007 | 0.053 | 0.015 | 0.01 | 0.01 | 0.01 |
| 6000 | −0.052 | 0.008 | −0.056 | 0.023 | 0.060 | 0.015 | 0.01 | 0.01 | 0.02 |
| 4000 | −0.061 | 0.005 | −0.093 | 0.054 | 0.065 | 0.014 | 0.01 | 0.02 | 0.02 |
| 3000 | −0.043 | 0.000 | −0.125 | 0.086 | 0.059 | 0.014 | 0.02 | 0.02 | 0.02 |
| 2400 | −0.037 | −0.006 | −0.155 | 0.122 | 0.045 | 0.014 | 0.02 | 0.02 | 0.02 |
| 2000 | −0.023 | −0.016 | −0.180 | 0.152 | 0.039 | 0.014 | 0.02 | 0.02 | 0.02 |
| 1913 | −0.019 | −0.018 | −0.187 | 0.160 | 0.037 | 0.014 | 0.02 | 0.02 | 0.02 |
| 1839 | −0.015 | −0.019 | −0.192 | 0.167 | 0.037 | 0.014 | 0.02 | 0.02 | 0.02 |
| 1766 | −0.011 | −0.023 | −0.198 | 0.173 | 0.032 | 0.014 | 0.02 | 0.02 | 0.02 |
| 1700 | −0.008 | −0.025 | −0.204 | 0.180 | 0.031 | 0.014 | 0.02 | 0.02 | 0.02 |
| 1619 | −0.010 | −0.029 | −0.211 | 0.187 | 0.027 | 0.014 | 0.02 | 0.02 | 0.02 |
| 1545 | −0.004 | −0.031 | −0.218 | 0.195 | 0.025 | 0.013 | 0.02 | 0.02 | 0.02 |
| 1450 | 0.000 | −0.036 | −0.226 | 0.206 | 0.020 | 0.013 | 0.02 | 0.02 | 0.02 |
| 1398 | 0.002 | −0.039 | −0.231 | 0.214 | 0.020 | 0.013 | 0.02 | 0.02 | 0.02 |
| 1324 | 0.006 | −0.045 | −0.240 | 0.220 | 0.014 | 0.013 | 0.02 | 0.02 | 0.02 |
| 1251 | 0.008 | −0.049 | −0.245 | 0.229 | 0.011 | 0.013 | 0.02 | 0.02 | 0.02 |
| 1200 | 0.008 | −0.052 | −0.249 | 0.234 | 0.007 | 0.013 | 0.02 | 0.02 | 0.02 |
| 1050 | 0.009 | −0.063 | −0.262 | 0.248 | 0.001 | 0.013 | 0.02 | 0.02 | 0.02 |
| 900 | −0.002 | −0.076 | −0.273 | 0.263 | −0.007 | 0.013 | 0.02 | 0.02 | 0.02 |
| 780 | −0.014 | −0.089 | −0.281 | 0.272 | −0.012 | 0.013 | 0.02 | 0.02 | 0.02 |
| 680 | −0.026 | −0.099 | −0.286 | 0.274 | −0.017 | 0.013 | 0.02 | 0.02 | 0.02 |
| 600 | −0.048 | −0.108 | −0.288 | 0.275 | −0.021 | 0.013 | 0.02 | 0.02 | 0.02 |
| 520 | −0.069 | −0.120 | −0.290 | 0.274 | −0.025 | 0.013 | 0.02 | 0.02 | 0.02 |
| 450 | −0.112 | −0.130 | −0.286 | 0.263 | −0.030 | 0.013 | 0.02 | 0.02 | 0.02 |
| 390 | −0.124 | −0.140 | −0.288 | 0.263 | −0.036 | 0.013 | 0.02 | 0.02 | 0.02 |
| 340 | −0.156 | −0.147 | −0.286 | 0.253 | −0.039 | 0.014 | 0.02 | 0.02 | 0.02 |
| 300 | −0.172 | −0.155 | −0.284 | 0.247 | −0.045 | 0.014 | 0.02 | 0.02 | 0.02 |
| 260 | −0.192 | −0.163 | −0.282 | 0.239 | −0.050 | 0.014 | 0.02 | 0.02 | 0.02 |
| 225 | −0.229 | −0.172 | −0.280 | 0.225 | −0.051 | 0.014 | 0.02 | 0.02 | 0.02 |
| 195 | −0.237 | −0.181 | −0.281 | 0.220 | −0.053 | 0.016 | 0.02 | 0.02 | 0.02 |
| 170 | −0.247 | −0.188 | −0.280 | 0.215 | −0.054 | 0.015 | 0.02 | 0.03 | 0.02 |
| 145 | −0.253 | −0.195 | −0.282 | 0.218 | −0.055 | 0.016 | 0.02 | 0.03 | 0.02 |
| 125 | −0.255 | −0.201 | −0.284 | 0.213 | −0.054 | 0.017 | 0.02 | 0.03 | 0.03 |
| 105 | −0.261 | −0.205 | −0.285 | 0.205 | −0.051 | 0.018 | 0.02 | 0.03 | 0.02 |
| 90 | −0.261 | −0.208 | −0.286 | 0.196 | −0.051 | 0.019 | 0.02 | 0.03 | 0.03 |
| 75 | −0.264 | −0.210 | −0.286 | 0.191 | −0.050 | 0.020 | 0.02 | 0.03 | 0.03 |
| 62 | −0.267 | −0.212 | −0.287 | 0.181 | −0.048 | 0.021 | 0.02 | 0.04 | 0.03 |
| 50 | −0.270 | −0.213 | −0.287 | 0.174 | −0.046 | 0.021 | 0.02 | 0.04 | 0.02 |
| 40 | −0.274 | −0.215 | −0.287 | 0.166 | −0.044 | 0.021 | 0.03 | 0.05 | 0.03 |

The three sizes side by side, as 4×4×2 / 4×6×4 / 6×6×6 cells, with about 2667 / 354 / 90 kept sweeps at each temperature. A larger box whose energy stays above a smaller one's may have fallen out of equilibrium, and its entropy is then too high
| T (K) | Energy (meV/atom) | Heat capacity (k per shared site) | Strongest wave of P/Ti/V/Nb/Ta |
| --- | --- | --- | --- |
| 40000 | 74.90 / 74.96 / 74.93 | 0.01 / 0.01 / 0.01 | 0.08 / 0.03 / 0.01 |
| 16000 | 66.12 / 66.33 / 66.26 | 0.04 / 0.04 / 0.04 | 0.08 / 0.03 / 0.01 |
| 9000 | 56.03 / 56.10 / 56.23 | 0.09 / 0.09 / 0.09 | 0.08 / 0.03 / 0.01 |
| 6000 | 46.78 / 47.16 / 47.04 | 0.16 / 0.17 / 0.14 | 0.08 / 0.03 / 0.01 |
| 4000 | 37.28 / 37.63 / 37.53 | 0.23 / 0.23 / 0.26 | 0.08 / 0.03 / 0.01 |
| 3000 | 31.12 / 31.32 / 31.37 | 0.28 / 0.28 / 0.27 | 0.08 / 0.03 / 0.01 |
| 2400 | 26.50 / 26.58 / 26.67 | 0.34 / 0.35 / 0.30 | 0.08 / 0.03 / 0.01 |
| 2000 | 22.83 / 23.07 / 23.10 | 0.39 / 0.40 / 0.38 | 0.08 / 0.03 / 0.01 |
| 1913 | 22.10 / 22.18 / 22.21 | 0.40 / 0.38 / 0.39 | 0.08 / 0.03 / 0.01 |
| 1839 | 21.29 / 21.52 / 21.58 | 0.39 / 0.41 / 0.40 | 0.08 / 0.03 / 0.01 |
| 1766 | 20.56 / 20.78 / 20.83 | 0.43 / 0.40 / 0.40 | 0.08 / 0.03 / 0.01 |
| 1700 | 19.89 / 20.02 / 20.13 | 0.41 / 0.41 / 0.40 | 0.07 / 0.03 / 0.01 |
| 1619 | 19.05 / 19.26 / 19.39 | 0.41 / 0.42 / 0.41 | 0.07 / 0.03 / 0.01 |
| 1545 | 18.22 / 18.48 / 18.50 | 0.41 / 0.43 / 0.41 | 0.07 / 0.03 / 0.01 |
| 1450 | 17.19 / 17.54 / 17.56 | 0.42 / 0.42 / 0.40 | 0.07 / 0.03 / 0.01 |
| 1398 | 16.78 / 16.94 / 16.95 | 0.42 / 0.45 / 0.39 | 0.07 / 0.03 / 0.01 |
| 1324 | 15.94 / 16.11 / 16.11 | 0.42 / 0.43 / 0.41 | 0.07 / 0.03 / 0.01 |
| 1251 | 15.20 / 15.34 / 15.39 | 0.42 / 0.41 / 0.41 | 0.07 / 0.03 / 0.01 |
| 1200 | 14.61 / 14.85 / 14.91 | 0.42 / 0.41 / 0.38 | 0.07 / 0.03 / 0.01 |
| 1050 | 13.24 / 13.35 / 13.38 | 0.37 / 0.39 / 0.31 | 0.07 / 0.03 / 0.01 |
| 900 | 11.82 / 12.00 / 12.12 | 0.33 / 0.31 / 0.26 | 0.07 / 0.03 / 0.01 |
| 780 | 10.89 / 11.01 / 11.16 | 0.28 / 0.27 / 0.24 | 0.07 / 0.03 / 0.01 |
| 680 | 10.24 / 10.39 / 10.43 | 0.26 / 0.26 / 0.23 | 0.07 / 0.03 / 0.01 |
| 600 | 9.75 / 9.79 / 9.91 | 0.24 / 0.23 / 0.21 | 0.07 / 0.03 / 0.01 |
| 520 | 9.29 / 9.36 / 9.43 | 0.24 / 0.21 / 0.20 | 0.07 / 0.03 / 0.01 |
| 450 | 8.86 / 8.96 / 8.98 | 0.22 / 0.19 / 0.16 | 0.06 / 0.03 / 0.01 |
| 390 | 8.53 / 8.64 / 8.67 | 0.23 / 0.21 / 0.16 | 0.06 / 0.03 / 0.01 |
| 340 | 8.27 / 8.36 / 8.42 | 0.22 / 0.17 / 0.16 | 0.06 / 0.03 / 0.01 |
| 300 | 8.04 / 8.15 / 8.21 | 0.23 / 0.19 / 0.16 | 0.06 / 0.03 / 0.01 |
| 260 | 7.83 / 7.93 / 8.01 | 0.24 / 0.19 / 0.13 | 0.07 / 0.03 / 0.01 |
| 225 | 7.60 / 7.71 / 7.81 | 0.22 / 0.20 / 0.13 | 0.07 / 0.03 / 0.01 |
| 195 | 7.43 / 7.57 / 7.65 | 0.25 / 0.20 / 0.10 | 0.07 / 0.03 / 0.02 |
| 170 | 7.28 / 7.44 / 7.53 | 0.20 / 0.14 / 0.10 | 0.08 / 0.03 / 0.02 |
| 145 | 7.15 / 7.32 / 7.44 | 0.20 / 0.08 / 0.09 | 0.08 / 0.03 / 0.02 |
| 125 | 7.05 / 7.24 / 7.36 | 0.12 / 0.06 / 0.05 | 0.09 / 0.03 / 0.02 |
| 105 | 6.99 / 7.17 / 7.31 | 0.08 / 0.08 / 0.03 | 0.10 / 0.04 / 0.02 |
| 90 | 6.95 / 7.14 / 7.27 | 0.04 / 0.04 / 0.02 | 0.10 / 0.04 / 0.02 |
| 75 | 6.95 / 7.11 / 7.24 | 0.04 / 0.02 / 0.02 | 0.10 / 0.04 / 0.02 |
| 62 | 6.94 / 7.09 / 7.22 | 0.03 / 0.02 / 0.02 | 0.11 / 0.05 / 0.02 |
| 50 | 6.93 / 7.08 / 7.20 | 0.05 / 0.01 / 0.01 | 0.11 / 0.05 / 0.02 |
| 40 | 6.91 / 7.07 / 7.19 | 0.03 / 0.02 / 0.03 | 0.11 / 0.05 / 0.02 |
